# Local structure and the atoms' vibrations: BaSrV3PbO9, polymorph F1 (part 2 of 2)

The nominal charges in BaSrV3PbO9 are Ba +2, Sr +2, V +4, Pb +2 and O -2.

## Ordering F1-131

The phonons are the learned potential's, from a supercell of 3480 atoms and a mesh of 10×10×2 wave vectors. Distances are those of its static structure, with no thermal expansion.

### Near contacts

Each row is a set of contacts that symmetry makes equal, in the first shell of its two elements. Two elements are listed if their shortest distance is within 1.25 times the larger of their nearest-neighbour distances. A shell ends at the widest gap in their distances that begins within 1.35 times the shortest. σ² is in Å². The last column is the share of the two atoms' separate motion at 300 K that their moving together removes.

| Pair | Length (Å) | In the primitive cell | σ² at 20 K | σ² at 100 K | σ² at 200 K | σ² at 300 K | σ² at 450 K | σ² at 600 K | Correlation |
| --- | --- | --- | --- | --- | --- | --- | --- | --- | --- |
| V–O | 1.891 | 4 | 0.0031 | 0.0032 | 0.0037 | 0.0044 | 0.0058 | 0.0074 | 31% |
| V–O | 1.902 | 4 | 0.0032 | 0.0034 | 0.0040 | 0.0049 | 0.0065 | 0.0082 | 28% |
| V–O | 1.930 | 8 | 0.0035 | 0.0036 | 0.0043 | 0.0053 | 0.0071 | 0.0090 | 25% |
| V–O | 1.931 | 16 | 0.0037 | 0.0039 | 0.0047 | 0.0060 | 0.0081 | 0.0104 | 21% |
| V–O | 1.931 | 16 | 0.0038 | 0.0041 | 0.0052 | 0.0066 | 0.0091 | 0.0117 | 19% |
| V–O | 1.931 | 8 | 0.0038 | 0.0041 | 0.0051 | 0.0066 | 0.0090 | 0.0116 | 19% |
| V–O | 1.944 | 4 | 0.0039 | 0.0041 | 0.0050 | 0.0064 | 0.0087 | 0.0112 | 18% |
| V–O | 1.951 | 4 | 0.0041 | 0.0044 | 0.0055 | 0.0071 | 0.0098 | 0.0127 | 16% |
| V–O | 1.951 | 4 | 0.0041 | 0.0044 | 0.0056 | 0.0072 | 0.0099 | 0.0128 | 16% |
| V–O | 1.959 | 4 | 0.0041 | 0.0044 | 0.0055 | 0.0071 | 0.0098 | 0.0126 | 15% |
| Sr–O | 2.678 | 8 | 0.0045 | 0.0051 | 0.0070 | 0.0095 | 0.0134 | 0.0175 | 17% |
| Sr–O | 2.699 | 8 | 0.0049 | 0.0056 | 0.0079 | 0.0108 | 0.0154 | 0.0201 | 14% |
| Sr–O | 2.699 | 8 | 0.0047 | 0.0054 | 0.0076 | 0.0103 | 0.0147 | 0.0192 | 15% |
| Sr–O | 2.712 | 8 | 0.0048 | 0.0055 | 0.0077 | 0.0105 | 0.0150 | 0.0196 | 14% |
| Sr–O | 2.730 | 8 | 0.0048 | 0.0056 | 0.0079 | 0.0108 | 0.0154 | 0.0202 | 13% |
| Sr–O | 2.730 | 8 | 0.0049 | 0.0056 | 0.0080 | 0.0110 | 0.0157 | 0.0205 | 12% |
| Ba–O | 2.730 | 8 | 0.0036 | 0.0040 | 0.0051 | 0.0067 | 0.0093 | 0.0121 | 25% |
| Ba–O | 2.730 | 8 | 0.0036 | 0.0040 | 0.0052 | 0.0067 | 0.0094 | 0.0121 | 25% |
| Ba–O | 2.759 | 8 | 0.0040 | 0.0044 | 0.0058 | 0.0076 | 0.0107 | 0.0139 | 24% |
| Ba–O | 2.760 | 8 | 0.0039 | 0.0042 | 0.0056 | 0.0074 | 0.0103 | 0.0134 | 23% |
| Ba–O | 2.761 | 8 | 0.0040 | 0.0044 | 0.0058 | 0.0077 | 0.0108 | 0.0140 | 23% |
| Ba–O | 2.762 | 8 | 0.0040 | 0.0044 | 0.0058 | 0.0077 | 0.0108 | 0.0140 | 23% |
| Pb–O | 2.710 | 8 | 0.0052 | 0.0087 | 0.0146 | 0.0209 | 0.0306 | 0.0404 | 0% |
| Pb–O | 2.728 | 8 | 0.0051 | 0.0086 | 0.0144 | 0.0205 | 0.0301 | 0.0398 | 1% |
| Pb–O | 2.730 | 8 | 0.0056 | 0.0091 | 0.0152 | 0.0217 | 0.0319 | 0.0422 | −4% |
| Pb–O | 2.730 | 8 | 0.0056 | 0.0090 | 0.0150 | 0.0215 | 0.0316 | 0.0417 | −4% |
| Pb–O | 2.740 | 8 | 0.0051 | 0.0086 | 0.0144 | 0.0206 | 0.0302 | 0.0399 | 0% |
| Pb–O | 2.778 | 8 | 0.0055 | 0.0092 | 0.0155 | 0.0223 | 0.0327 | 0.0433 | −2% |
| Sr–V | 3.319 | 8 | 0.0025 | 0.0030 | 0.0045 | 0.0062 | 0.0090 | 0.0119 | 29% |
| Sr–V | 3.320 | 8 | 0.0025 | 0.0031 | 0.0047 | 0.0065 | 0.0095 | 0.0125 | 29% |
| Sr–V | 3.329 | 8 | 0.0025 | 0.0030 | 0.0045 | 0.0063 | 0.0091 | 0.0120 | 28% |
| Sr–V | 3.330 | 8 | 0.0025 | 0.0030 | 0.0046 | 0.0064 | 0.0092 | 0.0121 | 28% |
| Ba–V | 3.349 | 8 | 0.0020 | 0.0024 | 0.0035 | 0.0048 | 0.0070 | 0.0092 | 32% |
| Ba–V | 3.355 | 8 | 0.0020 | 0.0024 | 0.0036 | 0.0050 | 0.0072 | 0.0095 | 32% |
| Ba–V | 3.357 | 8 | 0.0020 | 0.0024 | 0.0036 | 0.0050 | 0.0073 | 0.0095 | 32% |
| Ba–V | 3.362 | 8 | 0.0020 | 0.0025 | 0.0036 | 0.0050 | 0.0073 | 0.0096 | 31% |
| V–Pb | 3.341 | 8 | 0.0025 | 0.0047 | 0.0082 | 0.0119 | 0.0176 | 0.0233 | 35% |
| V–Pb | 3.352 | 8 | 0.0025 | 0.0047 | 0.0082 | 0.0119 | 0.0176 | 0.0234 | 35% |
| V–Pb | 3.359 | 8 | 0.0026 | 0.0047 | 0.0083 | 0.0121 | 0.0178 | 0.0236 | 34% |
| V–Pb | 3.371 | 8 | 0.0026 | 0.0048 | 0.0085 | 0.0124 | 0.0183 | 0.0242 | 31% |

Where a shell is narrow, a measurement sees its thermal σ² and the static variance of its lengths added together. By kind, and split at any gap of over 0.2 Å, these are:

| Pair | Contacts in the primitive cell | Mean length (Å) | Static variance (Å²) | Thermal σ² at 20 K (Å²) | At 300 K | Range of lengths (Å) | Range of σ² at 300 K |
| --- | --- | --- | --- | --- | --- | --- | --- |
| V–O | 72 | 1.932 | 0.0002 | 0.0037 | 0.0062 | 1.891 to 1.959 | 0.0044 to 0.0072 |
| Sr–O | 48 | 2.708 | 0.0003 | 0.0048 | 0.0105 | 2.678 to 2.730 | 0.0095 to 0.0110 |
| Ba–O | 48 | 2.750 | 0.0002 | 0.0039 | 0.0073 | 2.730 to 2.762 | 0.0067 to 0.0077 |
| Pb–O | 48 | 2.736 | 0.0004 | 0.0054 | 0.0213 | 2.710 to 2.778 | 0.0205 to 0.0223 |
| Sr–V | 32 | 3.325 | 0.0000 | 0.0025 | 0.0064 | 3.319 to 3.330 | 0.0062 to 0.0065 |
| Ba–V | 32 | 3.356 | 0.0000 | 0.0020 | 0.0050 | 3.349 to 3.362 | 0.0048 to 0.0050 |
| V–Pb | 32 | 3.356 | 0.0001 | 0.0026 | 0.0121 | 3.341 to 3.371 | 0.0119 to 0.0124 |

### Pair distribution

Every pair within 13.5 Å adds a Gaussian of variance σ² at its distance. With ρᵢⱼ(r) the pairs of two elements per Å and per atom, each counted from both of its atoms, ρ the atoms per Å³ and w an element's weight, G(r) = Σ wᵢ·wⱼ·ρᵢⱼ(r)/(⟨w⟩²·r) − 4πr·ρ. Here ρ = 1/11.526. For X-rays w is taken as the atomic number, and for neutrons it is the natural element's scattering length in pymatgen's table. That length is negative for V, whose pairs with the other elements give negative peaks. At 300 K, in 1/Å²:

| r (Å) | X-rays | neutrons |
| --- | --- | --- |
| 1.20 | −1.31 | −1.31 |
| 1.30 | −1.42 | −1.42 |
| 1.40 | −1.53 | −1.53 |
| 1.50 | −1.64 | −1.64 |
| 1.60 | −1.74 | −1.74 |
| 1.70 | −1.81 | −1.86 |
| 1.80 | −1.25 | −2.13 |
| 1.90 | 0.36 | −2.63 |
| 2.00 | −0.50 | −2.57 |
| 2.10 | −2.03 | −2.35 |
| 2.20 | −2.38 | −2.40 |
| 2.30 | −2.47 | −2.45 |
| 2.40 | −2.40 | −2.25 |
| 2.50 | −1.72 | −0.65 |
| 2.60 | 0.73 | 6.78 |
| 2.70 | 4.33 | 18.67 |
| 2.80 | 3.06 | 13.82 |
| 2.90 | −0.99 | 1.74 |
| 3.00 | −2.74 | −2.38 |
| 3.10 | −2.85 | −3.24 |
| 3.20 | −0.14 | −3.60 |
| 3.30 | 7.63 | −4.04 |
| 3.40 | 6.88 | −4.09 |
| 3.50 | −0.79 | −3.84 |
| 3.60 | −2.59 | −3.38 |
| 3.70 | −0.35 | −1.52 |
| 3.80 | 4.64 | 2.01 |
| 3.90 | 5.59 | 2.46 |
| 4.00 | 0.41 | −1.20 |
| 4.10 | −2.86 | −3.80 |
| 4.20 | −2.48 | −4.88 |
| 4.30 | −0.94 | −5.49 |
| 4.40 | −2.03 | −5.03 |
| 4.50 | −3.28 | −2.23 |
| 4.60 | −0.81 | 6.77 |
| 4.70 | 3.35 | 17.81 |
| 4.80 | 1.87 | 13.67 |
| 4.90 | −2.71 | 1.52 |
| 5.00 | −4.82 | −4.10 |
| 5.10 | −5.22 | −5.29 |
| 5.20 | −4.35 | −4.94 |
| 5.30 | −0.66 | −2.23 |
| 5.40 | 6.30 | 2.93 |
| 5.50 | 7.37 | 3.57 |
| 5.60 | 1.24 | −1.69 |
| 5.70 | −1.78 | −5.58 |
| 5.80 | −2.10 | −6.27 |
| 5.90 | −3.04 | −3.15 |
| 6.00 | −2.05 | 4.65 |
| 6.10 | −0.09 | 10.57 |
| 6.20 | 0.52 | 5.46 |
| 6.30 | 4.97 | −2.98 |
| 6.40 | 10.70 | −6.54 |
| 6.50 | 6.08 | −6.00 |
| 6.60 | 1.60 | −3.26 |
| 6.70 | 1.59 | −1.74 |
| 6.80 | −1.78 | −4.10 |
| 6.90 | −3.76 | −6.30 |
| 7.00 | −3.32 | −3.35 |
| 7.10 | −1.05 | 8.37 |
| 7.20 | 2.61 | 20.84 |
| 7.30 | 0.98 | 15.77 |
| 7.40 | −4.13 | 1.23 |
| 7.50 | −6.34 | −5.69 |
| 7.60 | −5.41 | −6.11 |
| 7.70 | −3.41 | −5.02 |
| 7.80 | −3.38 | −5.83 |
| 7.90 | −3.36 | −7.17 |
| 8.00 | −2.79 | −4.26 |

### Kinetic energies and isotopes

An atom's kinetic energy K is half of its share of every mode's energy, and its mean force constant is its mass times its mean square angular frequency. K exceeds the classical 3kT/2 by an amount that, when hot, goes as the force constant over the mass, so among one element's sites the stiffest draws the heavy isotopes most. Modes too soft to count elsewhere are given their classical energy here. For a nominal isotope one unit heavier than the element's mean mass m, whether or not it has one, ln β = (K/kT − 3/2)/(m + 1), to first order in the mass. For the first site below at 300 K that is (50.103/25.852 − 1.5)/(16.00 + 1) = 25.77×10⁻³. Between two phases at equilibrium the difference of their 1000 ln β is the vibrational part of the fractionation, per thousand. In the heaviest elements the nucleus's size matters more.

| Element | Atoms | Nearest neighbour (Å) | K at 20 K (meV) | K at 300 K | K at 600 K | Force constant (N/m) | 1000 ln β at 300 K | At 600 K |
| --- | --- | --- | --- | --- | --- | --- | --- | --- |
| O | 8 | 1.931 | 36.003 | 50.103 | 83.541 | 155 | 25.77 | 6.81 |
| O | 4 | 1.891 | 37.696 | 51.360 | 84.268 | 174 | 28.63 | 7.64 |
| O | 8 | 1.931 | 35.289 | 49.597 | 83.252 | 147 | 24.62 | 6.48 |
| O | 4 | 1.944 | 34.790 | 49.315 | 83.096 | 143 | 23.98 | 6.30 |
| O | 4 | 1.931 | 35.447 | 49.679 | 83.296 | 148 | 24.80 | 6.53 |
| O | 4 | 1.951 | 34.669 | 49.239 | 83.053 | 142 | 23.80 | 6.25 |
| O | 4 | 1.930 | 36.751 | 50.635 | 83.845 | 163 | 26.98 | 7.16 |
| V | 4 | 1.902 | 27.008 | 45.543 | 81.070 | 288 | 5.04 | 1.31 |
| V | 4 | 1.931 | 26.448 | 45.234 | 80.902 | 274 | 4.81 | 1.25 |
| V | 2 | 1.931 | 26.423 | 45.227 | 80.898 | 273 | 4.80 | 1.24 |
| V | 2 | 1.891 | 27.864 | 46.007 | 81.321 | 309 | 5.38 | 1.40 |
| Sr | 2 | 2.699 | 12.634 | 40.283 | 78.317 | 106 | 0.66 | 0.17 |
| Sr | 2 | 2.678 | 12.670 | 40.293 | 78.323 | 107 | 0.66 | 0.17 |
| Ba | 2 | 2.730 | 12.683 | 40.319 | 78.336 | 170 | 0.43 | 0.11 |
| Ba | 2 | 2.730 | 12.655 | 40.313 | 78.332 | 170 | 0.43 | 0.11 |
| Pb | 2 | 2.710 | 5.664 | 39.167 | 77.754 | 65 | 0.07 | 0.02 |
| Pb | 2 | 2.728 | 5.744 | 39.174 | 77.758 | 67 | 0.07 | 0.02 |

## Ordering F1-114

The phonons are the learned potential's, from a supercell of 3480 atoms and a mesh of 10×10×2 wave vectors. Distances are those of its static structure, with no thermal expansion.

### Near contacts

Each row is a set of contacts that symmetry makes equal, in the first shell of its two elements. Two elements are listed if their shortest distance is within 1.25 times the larger of their nearest-neighbour distances. A shell ends at the widest gap in their distances that begins within 1.35 times the shortest. σ² is in Å². The last column is the share of the two atoms' separate motion at 300 K that their moving together removes.

| Pair | Length (Å) | In the primitive cell | σ² at 20 K | σ² at 100 K | σ² at 200 K | σ² at 300 K | σ² at 450 K | σ² at 600 K | Correlation |
| --- | --- | --- | --- | --- | --- | --- | --- | --- | --- |
| V–O | 1.895 | 2 | 0.0032 | 0.0034 | 0.0040 | 0.0049 | 0.0065 | 0.0083 | 30% |
| V–O | 1.895 | 2 | 0.0032 | 0.0034 | 0.0040 | 0.0049 | 0.0065 | 0.0083 | 29% |
| V–O | 1.896 | 2 | 0.0032 | 0.0034 | 0.0040 | 0.0049 | 0.0065 | 0.0083 | 29% |
| V–O | 1.896 | 2 | 0.0032 | 0.0034 | 0.0040 | 0.0049 | 0.0065 | 0.0083 | 29% |
| V–O | 1.931 | 8 | 0.0037 | 0.0039 | 0.0047 | 0.0059 | 0.0081 | 0.0103 | 21% |
| V–O | 1.931 | 8 | 0.0039 | 0.0042 | 0.0053 | 0.0068 | 0.0093 | 0.0120 | 19% |
| V–O | 1.931 | 8 | 0.0037 | 0.0039 | 0.0047 | 0.0059 | 0.0081 | 0.0104 | 21% |
| V–O | 1.931 | 8 | 0.0036 | 0.0039 | 0.0047 | 0.0059 | 0.0080 | 0.0103 | 21% |
| V–O | 1.931 | 8 | 0.0039 | 0.0043 | 0.0053 | 0.0068 | 0.0094 | 0.0122 | 17% |
| V–O | 1.931 | 8 | 0.0036 | 0.0039 | 0.0047 | 0.0059 | 0.0080 | 0.0103 | 21% |
| V–O | 1.944 | 2 | 0.0039 | 0.0041 | 0.0051 | 0.0064 | 0.0088 | 0.0113 | 18% |
| V–O | 1.944 | 2 | 0.0039 | 0.0041 | 0.0051 | 0.0064 | 0.0088 | 0.0113 | 18% |
| V–O | 1.944 | 2 | 0.0039 | 0.0041 | 0.0050 | 0.0064 | 0.0087 | 0.0113 | 18% |
| V–O | 1.944 | 2 | 0.0039 | 0.0041 | 0.0050 | 0.0064 | 0.0087 | 0.0112 | 18% |
| V–O | 1.959 | 2 | 0.0040 | 0.0044 | 0.0055 | 0.0070 | 0.0097 | 0.0125 | 16% |
| V–O | 1.959 | 2 | 0.0040 | 0.0044 | 0.0055 | 0.0070 | 0.0097 | 0.0125 | 16% |
| V–O | 1.959 | 2 | 0.0041 | 0.0044 | 0.0055 | 0.0071 | 0.0099 | 0.0127 | 15% |
| V–O | 1.959 | 2 | 0.0041 | 0.0044 | 0.0055 | 0.0071 | 0.0099 | 0.0127 | 15% |
| Sr–O | 2.672 | 4 | 0.0044 | 0.0050 | 0.0070 | 0.0093 | 0.0132 | 0.0173 | 17% |
| Sr–O | 2.673 | 4 | 0.0044 | 0.0050 | 0.0069 | 0.0093 | 0.0132 | 0.0173 | 17% |
| Sr–O | 2.684 | 4 | 0.0045 | 0.0051 | 0.0070 | 0.0095 | 0.0134 | 0.0175 | 16% |
| Sr–O | 2.687 | 4 | 0.0045 | 0.0051 | 0.0071 | 0.0095 | 0.0135 | 0.0177 | 16% |
| Sr–O | 2.695 | 4 | 0.0049 | 0.0056 | 0.0079 | 0.0107 | 0.0152 | 0.0199 | 15% |
| Sr–O | 2.697 | 4 | 0.0049 | 0.0056 | 0.0079 | 0.0107 | 0.0153 | 0.0200 | 15% |
| Sr–O | 2.706 | 4 | 0.0049 | 0.0056 | 0.0079 | 0.0108 | 0.0154 | 0.0202 | 14% |
| Sr–O | 2.711 | 4 | 0.0050 | 0.0057 | 0.0080 | 0.0110 | 0.0157 | 0.0205 | 14% |
| Sr–O | 2.730 | 4 | 0.0049 | 0.0056 | 0.0080 | 0.0110 | 0.0156 | 0.0205 | 12% |
| Sr–O | 2.730 | 4 | 0.0048 | 0.0055 | 0.0078 | 0.0107 | 0.0152 | 0.0199 | 13% |
| Sr–O | 2.730 | 4 | 0.0048 | 0.0056 | 0.0079 | 0.0108 | 0.0154 | 0.0202 | 12% |
| Sr–O | 2.730 | 4 | 0.0048 | 0.0056 | 0.0079 | 0.0108 | 0.0154 | 0.0202 | 12% |
| Ba–O | 2.730 | 4 | 0.0036 | 0.0040 | 0.0052 | 0.0067 | 0.0094 | 0.0121 | 25% |
| Ba–O | 2.730 | 4 | 0.0036 | 0.0040 | 0.0052 | 0.0067 | 0.0094 | 0.0121 | 25% |
| Ba–O | 2.730 | 4 | 0.0036 | 0.0039 | 0.0051 | 0.0067 | 0.0093 | 0.0120 | 25% |
| Ba–O | 2.730 | 4 | 0.0036 | 0.0039 | 0.0051 | 0.0067 | 0.0093 | 0.0120 | 25% |
| Ba–O | 2.745 | 4 | 0.0037 | 0.0040 | 0.0052 | 0.0069 | 0.0096 | 0.0124 | 24% |
| Ba–O | 2.746 | 4 | 0.0037 | 0.0040 | 0.0052 | 0.0069 | 0.0096 | 0.0124 | 24% |
| Ba–O | 2.759 | 4 | 0.0039 | 0.0042 | 0.0056 | 0.0074 | 0.0103 | 0.0134 | 23% |
| Ba–O | 2.760 | 4 | 0.0039 | 0.0042 | 0.0056 | 0.0074 | 0.0103 | 0.0134 | 23% |
| Ba–O | 2.764 | 4 | 0.0039 | 0.0042 | 0.0056 | 0.0074 | 0.0103 | 0.0134 | 23% |
| Ba–O | 2.765 | 4 | 0.0040 | 0.0044 | 0.0058 | 0.0077 | 0.0109 | 0.0141 | 23% |
| Ba–O | 2.765 | 4 | 0.0039 | 0.0043 | 0.0056 | 0.0074 | 0.0104 | 0.0135 | 23% |
| Ba–O | 2.766 | 4 | 0.0040 | 0.0044 | 0.0059 | 0.0077 | 0.0109 | 0.0142 | 23% |
| Pb–O | 2.717 | 4 | 0.0052 | 0.0087 | 0.0145 | 0.0207 | 0.0304 | 0.0402 | 0% |
| Pb–O | 2.719 | 4 | 0.0052 | 0.0087 | 0.0146 | 0.0209 | 0.0307 | 0.0405 | 0% |
| Pb–O | 2.730 | 4 | 0.0057 | 0.0092 | 0.0154 | 0.0220 | 0.0323 | 0.0427 | −5% |
| Pb–O | 2.730 | 4 | 0.0058 | 0.0097 | 0.0163 | 0.0235 | 0.0345 | 0.0457 | −6% |
| Pb–O | 2.730 | 4 | 0.0058 | 0.0097 | 0.0164 | 0.0235 | 0.0346 | 0.0457 | −6% |
| Pb–O | 2.731 | 4 | 0.0057 | 0.0092 | 0.0153 | 0.0220 | 0.0322 | 0.0426 | −5% |
| Pb–O | 2.747 | 4 | 0.0058 | 0.0097 | 0.0164 | 0.0236 | 0.0347 | 0.0459 | −4% |
| Pb–O | 2.749 | 4 | 0.0055 | 0.0094 | 0.0158 | 0.0226 | 0.0332 | 0.0440 | −2% |
| Pb–O | 2.750 | 4 | 0.0058 | 0.0098 | 0.0165 | 0.0238 | 0.0349 | 0.0462 | −4% |
| Pb–O | 2.751 | 4 | 0.0055 | 0.0094 | 0.0157 | 0.0226 | 0.0332 | 0.0439 | −3% |
| Pb–O | 2.769 | 4 | 0.0055 | 0.0092 | 0.0154 | 0.0222 | 0.0325 | 0.0430 | −2% |
| Pb–O | 2.771 | 4 | 0.0055 | 0.0092 | 0.0154 | 0.0221 | 0.0324 | 0.0429 | −2% |
| Sr–V | 3.313 | 4 | 0.0025 | 0.0031 | 0.0047 | 0.0065 | 0.0094 | 0.0124 | 29% |
| Sr–V | 3.315 | 4 | 0.0025 | 0.0031 | 0.0047 | 0.0065 | 0.0094 | 0.0124 | 29% |
| Sr–V | 3.322 | 4 | 0.0025 | 0.0031 | 0.0047 | 0.0066 | 0.0095 | 0.0125 | 29% |
| Sr–V | 3.323 | 4 | 0.0025 | 0.0030 | 0.0046 | 0.0064 | 0.0092 | 0.0121 | 29% |
| Sr–V | 3.324 | 4 | 0.0025 | 0.0030 | 0.0046 | 0.0064 | 0.0092 | 0.0121 | 29% |
| Sr–V | 3.326 | 4 | 0.0025 | 0.0031 | 0.0047 | 0.0066 | 0.0095 | 0.0126 | 28% |
| Sr–V | 3.333 | 4 | 0.0025 | 0.0030 | 0.0046 | 0.0064 | 0.0093 | 0.0122 | 28% |
| Sr–V | 3.334 | 4 | 0.0025 | 0.0030 | 0.0046 | 0.0064 | 0.0093 | 0.0123 | 28% |
| Ba–V | 3.351 | 4 | 0.0020 | 0.0024 | 0.0035 | 0.0049 | 0.0070 | 0.0092 | 33% |
| Ba–V | 3.352 | 4 | 0.0020 | 0.0024 | 0.0035 | 0.0049 | 0.0070 | 0.0092 | 32% |
| Ba–V | 3.355 | 4 | 0.0020 | 0.0024 | 0.0035 | 0.0049 | 0.0070 | 0.0092 | 32% |
| Ba–V | 3.356 | 4 | 0.0020 | 0.0025 | 0.0038 | 0.0052 | 0.0075 | 0.0099 | 31% |
| Ba–V | 3.356 | 4 | 0.0020 | 0.0024 | 0.0035 | 0.0049 | 0.0070 | 0.0092 | 32% |
| Ba–V | 3.357 | 4 | 0.0020 | 0.0025 | 0.0038 | 0.0052 | 0.0076 | 0.0099 | 31% |
| Ba–V | 3.361 | 4 | 0.0020 | 0.0025 | 0.0036 | 0.0050 | 0.0073 | 0.0096 | 31% |
| Ba–V | 3.362 | 4 | 0.0020 | 0.0025 | 0.0036 | 0.0050 | 0.0073 | 0.0096 | 31% |
| V–Pb | 3.344 | 4 | 0.0025 | 0.0047 | 0.0082 | 0.0119 | 0.0177 | 0.0234 | 35% |
| V–Pb | 3.347 | 4 | 0.0025 | 0.0047 | 0.0083 | 0.0120 | 0.0178 | 0.0236 | 35% |
| V–Pb | 3.352 | 4 | 0.0026 | 0.0049 | 0.0086 | 0.0125 | 0.0185 | 0.0245 | 32% |
| V–Pb | 3.354 | 4 | 0.0026 | 0.0049 | 0.0086 | 0.0125 | 0.0184 | 0.0244 | 32% |
| V–Pb | 3.358 | 4 | 0.0026 | 0.0049 | 0.0086 | 0.0126 | 0.0186 | 0.0247 | 32% |
| V–Pb | 3.360 | 4 | 0.0026 | 0.0049 | 0.0087 | 0.0127 | 0.0188 | 0.0249 | 32% |
| V–Pb | 3.366 | 4 | 0.0026 | 0.0048 | 0.0084 | 0.0123 | 0.0182 | 0.0241 | 31% |
| V–Pb | 3.368 | 4 | 0.0026 | 0.0048 | 0.0084 | 0.0122 | 0.0181 | 0.0240 | 31% |

Where a shell is narrow, a measurement sees its thermal σ² and the static variance of its lengths added together. By kind, and split at any gap of over 0.2 Å, these are:

| Pair | Contacts in the primitive cell | Mean length (Å) | Static variance (Å²) | Thermal σ² at 20 K (Å²) | At 300 K | Range of lengths (Å) | Range of σ² at 300 K |
| --- | --- | --- | --- | --- | --- | --- | --- |
| V–O | 72 | 1.932 | 0.0002 | 0.0037 | 0.0062 | 1.895 to 1.959 | 0.0049 to 0.0071 |
| Sr–O | 48 | 2.704 | 0.0005 | 0.0047 | 0.0103 | 2.672 to 2.730 | 0.0093 to 0.0110 |
| Ba–O | 48 | 2.749 | 0.0002 | 0.0038 | 0.0071 | 2.730 to 2.766 | 0.0067 to 0.0077 |
| Pb–O | 48 | 2.741 | 0.0003 | 0.0056 | 0.0225 | 2.717 to 2.771 | 0.0207 to 0.0238 |
| Sr–V | 32 | 3.324 | 0.0000 | 0.0025 | 0.0065 | 3.313 to 3.334 | 0.0064 to 0.0066 |
| Ba–V | 32 | 3.356 | 0.0000 | 0.0020 | 0.0050 | 3.351 to 3.362 | 0.0049 to 0.0052 |
| V–Pb | 32 | 3.356 | 0.0001 | 0.0026 | 0.0123 | 3.344 to 3.368 | 0.0119 to 0.0127 |

### Pair distribution

Every pair within 13.5 Å adds a Gaussian of variance σ² at its distance. With ρᵢⱼ(r) the pairs of two elements per Å and per atom, each counted from both of its atoms, ρ the atoms per Å³ and w an element's weight, G(r) = Σ wᵢ·wⱼ·ρᵢⱼ(r)/(⟨w⟩²·r) − 4πr·ρ. Here ρ = 1/11.527. For X-rays w is taken as the atomic number, and for neutrons it is the natural element's scattering length in pymatgen's table. That length is negative for V, whose pairs with the other elements give negative peaks. At 300 K, in 1/Å²:

| r (Å) | X-rays | neutrons |
| --- | --- | --- |
| 1.20 | −1.31 | −1.31 |
| 1.30 | −1.42 | −1.42 |
| 1.40 | −1.53 | −1.53 |
| 1.50 | −1.64 | −1.64 |
| 1.60 | −1.74 | −1.74 |
| 1.70 | −1.81 | −1.86 |
| 1.80 | −1.25 | −2.13 |
| 1.90 | 0.35 | −2.63 |
| 2.00 | −0.50 | −2.57 |
| 2.10 | −2.03 | −2.35 |
| 2.20 | −2.38 | −2.39 |
| 2.30 | −2.47 | −2.45 |
| 2.40 | −2.39 | −2.23 |
| 2.50 | −1.72 | −0.61 |
| 2.60 | 0.72 | 6.86 |
| 2.70 | 4.28 | 18.49 |
| 2.80 | 3.01 | 13.68 |
| 2.90 | −0.97 | 1.81 |
| 3.00 | −2.69 | −2.31 |
| 3.10 | −2.81 | −3.20 |
| 3.20 | −0.11 | −3.60 |
| 3.30 | 7.55 | −4.04 |
| 3.40 | 6.85 | −4.09 |
| 3.50 | −0.76 | −3.83 |
| 3.60 | −2.58 | −3.36 |
| 3.70 | −0.34 | −1.54 |
| 3.80 | 4.60 | 1.96 |
| 3.90 | 5.35 | 2.42 |
| 4.00 | 0.29 | −1.21 |
| 4.10 | −2.88 | −3.79 |
| 4.20 | −2.53 | −4.89 |
| 4.30 | −1.00 | −5.48 |
| 4.40 | −2.02 | −4.99 |
| 4.50 | −3.23 | −2.13 |
| 4.60 | −0.78 | 6.76 |
| 4.70 | 3.33 | 17.61 |
| 4.80 | 1.84 | 13.61 |
| 4.90 | −2.71 | 1.61 |
| 5.00 | −4.81 | −4.06 |
| 5.10 | −5.16 | −5.26 |
| 5.20 | −4.29 | −4.87 |
| 5.30 | −0.78 | −2.20 |
| 5.40 | 6.20 | 2.87 |
| 5.50 | 7.42 | 3.61 |
| 5.60 | 0.90 | −1.60 |
| 5.70 | −1.96 | −5.52 |
| 5.80 | −2.06 | −6.30 |
| 5.90 | −2.97 | −3.30 |
| 6.00 | −1.91 | 4.78 |
| 6.10 | 0.00 | 10.82 |
| 6.20 | 0.42 | 5.41 |
| 6.30 | 5.02 | −3.07 |
| 6.40 | 10.96 | −6.57 |
| 6.50 | 5.83 | −6.01 |
| 6.60 | 1.27 | −3.32 |
| 6.70 | 1.00 | −1.88 |
| 6.80 | −2.13 | −4.10 |
| 6.90 | −3.82 | −6.29 |
| 7.00 | −3.33 | −3.55 |
| 7.10 | −0.95 | 8.33 |
| 7.20 | 2.72 | 21.14 |
| 7.30 | 0.82 | 15.77 |
| 7.40 | −4.28 | 1.11 |
| 7.50 | −6.42 | −5.78 |
| 7.60 | −5.39 | −6.10 |
| 7.70 | −3.23 | −4.85 |
| 7.80 | −3.43 | −5.85 |
| 7.90 | −3.41 | −7.45 |
| 8.00 | −2.81 | −4.55 |

### Kinetic energies and isotopes

An atom's kinetic energy K is half of its share of every mode's energy, and its mean force constant is its mass times its mean square angular frequency. K exceeds the classical 3kT/2 by an amount that, when hot, goes as the force constant over the mass, so among one element's sites the stiffest draws the heavy isotopes most. Modes too soft to count elsewhere are given their classical energy here. For a nominal isotope one unit heavier than the element's mean mass m, whether or not it has one, ln β = (K/kT − 3/2)/(m + 1), to first order in the mass. For the first site below at 300 K that is (50.171/25.852 − 1.5)/(16.00 + 1) = 25.92×10⁻³. Between two phases at equilibrium the difference of their 1000 ln β is the vibrational part of the fractionation, per thousand. In the heaviest elements the nucleus's size matters more.

| Element | Atoms | Nearest neighbour (Å) | K at 20 K (meV) | K at 300 K | K at 600 K | Force constant (N/m) | 1000 ln β at 300 K | At 600 K |
| --- | --- | --- | --- | --- | --- | --- | --- | --- |
| O | 4 | 1.931 | 36.114 | 50.171 | 83.578 | 156 | 25.92 | 6.85 |
| O | 2 | 1.895 | 37.645 | 51.329 | 84.250 | 174 | 28.56 | 7.62 |
| O | 4 | 1.931 | 35.048 | 49.479 | 83.189 | 146 | 24.35 | 6.41 |
| O | 2 | 1.944 | 34.753 | 49.295 | 83.085 | 143 | 23.93 | 6.29 |
| O | 4 | 1.931 | 36.107 | 50.168 | 83.577 | 156 | 25.92 | 6.85 |
| O | 2 | 1.944 | 34.759 | 49.298 | 83.086 | 143 | 23.94 | 6.29 |
| O | 4 | 1.931 | 36.104 | 50.174 | 83.581 | 156 | 25.93 | 6.85 |
| O | 2 | 1.895 | 37.634 | 51.322 | 84.246 | 174 | 28.54 | 7.61 |
| O | 4 | 1.931 | 34.931 | 49.477 | 83.191 | 146 | 24.35 | 6.41 |
| O | 2 | 1.944 | 34.737 | 49.299 | 83.087 | 143 | 23.94 | 6.29 |
| O | 4 | 1.931 | 36.117 | 50.179 | 83.583 | 156 | 25.94 | 6.86 |
| O | 2 | 1.944 | 34.732 | 49.296 | 83.086 | 143 | 23.93 | 6.29 |
| V | 2 | 1.896 | 27.050 | 45.565 | 81.081 | 289 | 5.05 | 1.31 |
| V | 2 | 1.931 | 26.490 | 45.248 | 80.909 | 274 | 4.82 | 1.25 |
| V | 2 | 1.896 | 27.039 | 45.560 | 81.079 | 288 | 5.05 | 1.31 |
| V | 2 | 1.895 | 27.097 | 45.584 | 81.091 | 289 | 5.07 | 1.32 |
| V | 2 | 1.931 | 26.338 | 45.181 | 80.874 | 271 | 4.77 | 1.24 |
| V | 2 | 1.895 | 27.110 | 45.589 | 81.094 | 290 | 5.07 | 1.32 |
| Sr | 1 | 2.684 | 12.791 | 40.319 | 78.335 | 109 | 0.67 | 0.17 |
| Sr | 1 | 2.673 | 12.748 | 40.308 | 78.330 | 108 | 0.67 | 0.17 |
| Sr | 1 | 2.695 | 12.644 | 40.282 | 78.317 | 106 | 0.66 | 0.17 |
| Sr | 1 | 2.672 | 12.706 | 40.299 | 78.325 | 107 | 0.66 | 0.17 |
| Ba | 1 | 2.730 | 12.659 | 40.314 | 78.333 | 170 | 0.43 | 0.11 |
| Ba | 1 | 2.730 | 12.652 | 40.312 | 78.332 | 170 | 0.43 | 0.11 |
| Ba | 1 | 2.730 | 12.766 | 40.339 | 78.346 | 173 | 0.44 | 0.11 |
| Ba | 1 | 2.730 | 12.775 | 40.341 | 78.346 | 173 | 0.44 | 0.11 |
| Pb | 1 | 2.730 | 5.551 | 39.155 | 77.748 | 63 | 0.07 | 0.02 |
| Pb | 1 | 2.730 | 5.540 | 39.154 | 77.747 | 63 | 0.07 | 0.02 |
| Pb | 1 | 2.719 | 5.656 | 39.166 | 77.753 | 65 | 0.07 | 0.02 |
| Pb | 1 | 2.717 | 5.668 | 39.167 | 77.754 | 65 | 0.07 | 0.02 |

## Limits

As a test, six supercells were drawn from the harmonic phonons' own distribution of displacements, with zero-point motion. This is the rms force that the harmonic constants miss in them, as a share of the whole, at the first of 100, 300 and 600 K where it passes 40%. The test's supercell is smaller than the phonons', and has harmonic constants of its own. A large share need not shift an element's mean frequency much.

| T (K) | All atoms of ordering F1-79 | O | V | Sr | Ba | Pb |
| --- | --- | --- | --- | --- | --- | --- |
| 300 | 33% | 31% | 37% | 26% | 19% | 45% |
| 600 | 47% | 46% | 50% | 32% | 29% | 57% |

| T (K) | All atoms of ordering F1-491 | O | V | Sr | Ba | Pb |
| --- | --- | --- | --- | --- | --- | --- |
| 600 | 45% | 43% | 47% | 32% | 25% | 62% |

| T (K) | All atoms of ordering F1-131 | O | V | Sr | Ba | Pb |
| --- | --- | --- | --- | --- | --- | --- |
| 300 | 31% | 29% | 36% | 22% | 21% | 42% |
| 600 | 43% | 41% | 46% | 33% | 25% | 62% |

| T (K) | All atoms of ordering F1-114 | O | V | Sr | Ba | Pb |
| --- | --- | --- | --- | --- | --- | --- |
| 600 | 44% | 42% | 47% | 32% | 27% | 62% |

The motion is harmonic, so the peaks are symmetric. These values have no error bar of their own. The potential has no spins, so magnetic order, its heat capacity and its coupling to the lattice are left out. In ordering F1-79 47% of the rms force at 600 K isn't harmonic, so its values at that temperature and above are rough. For Pb in ordering F1-79 45% of the rms force isn't harmonic at 300 K, so that element's motion is rough from there. In ordering F1-491 45% of the rms force at 600 K isn't harmonic, so its values at that temperature and above are rough. In ordering F1-131 43% of the rms force at 600 K isn't harmonic, so its values at that temperature and above are rough. For Pb in ordering F1-131 42% of the rms force isn't harmonic at 300 K, so that element's motion is rough from there. In ordering F1-114 44% of the rms force at 600 K isn't harmonic, so its values at that temperature and above are rough. No separate long-range electric term is added to the phonons, so the splitting of longitudinal from transverse optical modes is missing at Γ and rough near it.
